# Carrier masses: Mg2SbP3O12, polymorph S4

The nominal charges in Mg2SbP3O12 are Mg +2, Sb +5, P +5 and O -2.

Band edges (VASP, r²SCAN without spin–orbit coupling; interpolated by BoltzTraP2)
| State | Share that it stands for at 300 K | k-points | Valence top (eV) | Conduction bottom (eV) | Gap (eV) | Fit's miss at held-out points (meV) |
| --- | --- | --- | --- | --- | --- | --- |
| S4 | 1.00 | 100 | 0.939 | 4.780 | 3.841 | 0.5 |

Effective masses at 300 K and a net doping of 10¹⁷ per cm³, in mₑ (BoltzTraP2; the conductivity mass is the harmonic mean of three perpendicular axes; k and [u v w], a lattice direction within 8°, refer to the cell that was run, which may be oblique and unlike the conventional one, and directions in round brackets are Cartesian in its frame; ± is the largest change with a tenth of the k-points left out)
| State | Carriers | Edge's character in the run that relaxed the cell | Edge at k | Valleys there, with spin | Band's width (eV) | Conductivity mass | Lightest | Heaviest | Density-of-states mass |
| --- | --- | --- | --- | --- | --- | --- | --- | --- | --- |
| S4 | holes | O p 98% | (0, 0, 0) | 2 | 0.29 | 6.35 ± 0.07 | 3.3 along [1 0 0] | over 30 along [1 1 2] | 5.8 |
| S4 | electrons | Sb s 38%, O p 36%, O s 19% | (0, 0, 0) | 2 | 0.34 | 2.19 ± 0.01 | 1.5 along [1 0 0] | 14 along [1 1 2] | 2.1 |

The undoped crystal, with the gap for atoms at rest widened by 3.26 eV, as the dielectric-dependent hybrid of r²SCAN widens it
| State | T (K) | Gap (eV) | N_c (per cm³) | N_v (per cm³) | Carriers of each kind (per cm³) |
| --- | --- | --- | --- | --- | --- |
| S4 | 300 | 7.10 | 7.4×10¹⁹ | 3.5×10²⁰ | 3.9×10⁻⁴⁰ |
| S4 | 600 | 7.10 | 2.2×10²⁰ | 8.4×10²⁰ | 6.7×10⁻¹⁰ |
| S4 | 900 | 7.10 | 4.2×10²⁰ | 1.5×10²¹ | 11 |

The doped crystal at 300 K with one time between collisions (none for a conductivity mass over 3, and no Hall factor across an axis with such a mass)
| State | Carriers | Hall factor at 10¹⁷, for a field along the lightest, middle and heaviest axes |
| --- | --- | --- |
| S4 | electrons | none, none, 1.03 |

No mobility from the Boltzmann equation
For holes: The holes' conductivity mass is over 3 electron masses, so they would go only about an atomic spacing between collisions, and band transport doesn't describe them.
For electrons: It would need the static permittivity and the elastic constants of this cell from DFT.

Wall time and hardware
VASP, r²SCAN, the density and the bands at 100 k-points, with their fit; 36 atoms; 2110 s on 16 CPUs (AMD EPYC)
BoltzTraP2, four fits of the bands with their transport sums; 36 atoms; 21 s on 4 CPUs (AMD EPYC)
BoltzTraP2, one fit with the sums for the Hall factor; 36 atoms; 13 s on 16 CPUs (AMD EPYC)
